# Phonons of Tl3V5O14 in DFT: KTlV6Ag2Au2O18

Calculated with VASP (r²SCAN+rVV10) and phonopy.

## The displacements

| Run | Atom | Displacement (Å) | Energy above the undisplaced cell (meV) | Restoring force over displacement (eV/Å²) | Electronic steps |
| --- | --- | --- | --- | --- | --- |
| 1 | V 1 | 0.0087 −0.0151 −0.0099 | 10.65 | 48.097 | 12 |
| 2 | V 7 | −0.0174 0.0000 −0.0099 | 7.96 | 34.641 | 12 |
| 3 | V 7 | 0.0087 −0.0151 −0.0099 | 6.81 | 31.982 | 12 |
| 4 | Tl 16 | 0.0087 −0.0151 −0.0099 | 1.45 | 2.258 | 12 |
| 5 | Tl 16 | 0.0087 0.0151 −0.0099 | 1.20 | 1.325 | 12 |
| 6 | O 25 | 0.0087 −0.0151 −0.0099 | 3.40 | 12.722 | 12 |
| 7 | O 31 | 0.0087 −0.0151 −0.0099 | 3.92 | 15.326 | 12 |
| 8 | O 31 | 0.0087 0.0151 −0.0099 | 2.89 | 10.480 | 12 |
| 9 | O 40 | 0.0087 −0.0151 −0.0099 | 4.57 | 17.721 | 12 |
| 10 | O 40 | 0.0087 0.0151 −0.0099 | 2.37 | 6.711 | 12 |
| 11 | O 49 | 0.0087 −0.0151 −0.0099 | 6.19 | 25.353 | 12 |
| 12 | O 49 | −0.0174 0.0000 −0.0099 | 2.19 | 6.065 | 12 |
| 13 | O 49 | 0.0087 0.0151 −0.0099 | 3.32 | 11.896 | 12 |
| 14 | V 1 | −0.0087 0.0151 0.0099 | 9.98 | 45.299 | 12 |
| 15 | V 7 | 0.0174 0.0000 0.0099 | 7.70 | 33.971 | 12 |
| 16 | V 7 | −0.0087 0.0151 0.0099 | 6.55 | 31.817 | 12 |
| 17 | Tl 16 | −0.0087 0.0151 0.0099 | 1.45 | 2.336 | 12 |
| 18 | Tl 16 | −0.0087 −0.0151 0.0099 | 1.29 | 1.315 | 12 |
| 19 | O 25 | −0.0087 0.0151 0.0099 | 3.63 | 12.615 | 12 |
| 20 | O 31 | −0.0087 0.0151 0.0099 | 4.13 | 15.103 | 12 |
| 21 | O 31 | −0.0087 −0.0151 0.0099 | 3.28 | 10.611 | 12 |
| 22 | O 40 | −0.0087 0.0151 0.0099 | 4.69 | 18.792 | 12 |
| 23 | O 40 | −0.0087 −0.0151 0.0099 | 2.28 | 6.644 | 12 |
| 24 | O 49 | −0.0087 0.0151 0.0099 | 6.36 | 27.585 | 12 |
| 25 | O 49 | 0.0174 0.0000 0.0099 | 2.20 | 6.143 | 12 |
| 26 | O 49 | −0.0087 −0.0151 0.0099 | 3.47 | 12.269 | 12 |

## The run that the report quotes

```
DAV:   6    -0.110259655544E+04    0.40948E-05   -0.78866E-03 10696   0.906E-01    0.124E-01
DAV:   7    -0.110259662551E+04   -0.70071E-04   -0.21853E-03 11072   0.324E-01    0.493E-02
DAV:   8    -0.110259669149E+04   -0.65980E-04   -0.79851E-04 11064   0.171E-01    0.304E-02
DAV:   9    -0.110259670365E+04   -0.12156E-04   -0.25506E-04  9616   0.104E-01    0.149E-02
DAV:  10    -0.110259670898E+04   -0.53348E-05   -0.87761E-05  8064   0.614E-02    0.999E-03
DAV:  11    -0.110259670954E+04   -0.55345E-06   -0.34313E-05  7032   0.349E-02    0.428E-03
DAV:  12    -0.110259671041E+04   -0.86766E-06   -0.11766E-05  5592   0.254E-02
   1 F= -.11025967E+04 E0= -.11025967E+04  d E =-.106957E-89
```

```
  FREE ENERGIE OF THE ION-ELECTRON SYSTEM (eV)
  ---------------------------------------------------
  free  energy   TOTEN  =     -1102.59671041 eV

  energy  without entropy=    -1102.59671041  energy(sigma->0) =    -1102.59671041
 POSITION                                       TOTAL-FORCE (eV/Angst)
 -----------------------------------------------------------------------------------
     -4.34774     -2.51016     -9.73351        -0.000711      0.001238     -0.013137
     -0.00000      5.02033     -9.73351        -0.002729      0.001765     -0.011006
      4.34773     -2.51016     -9.73351        -0.000635     -0.003453     -0.014711
      0.00000     -5.02033     -9.73351         0.002585     -0.004502     -0.000594
      4.34774      2.51016     -9.73351         0.039198     -0.066915     -0.374217
     -4.34773      2.51016     -9.73351        -0.000542      0.000655     -0.008901
     -3.28520     -5.69014     -9.73102         0.000729     -0.001535     -0.020016
      1.06253      1.84035     -9.73102        -0.000632     -0.001030     -0.013758
      1.06253      1.84035     -4.78345         0.000094      0.002109     -0.007806
     -2.12506     -0.00000     -9.73102        -0.000357      0.000650     -0.011935
     -2.12506      0.00000     -4.78345        -0.002883      0.003398     -0.001737
      6.57040      0.00000     -9.73102        -0.003035      0.003563     -0.030131
      1.06253     -1.84035     -4.78345         0.002518      0.002960     -0.008446
     -3.28520      5.69014     -9.73102         0.000573      0.002148     -0.013288
      1.06253     -1.84035     -9.73102         0.000512     -0.000530     -0.016214
     -0.72902     -1.26270     -6.73968        -0.016442      0.016247      0.001090
     -0.72902     -1.26270     -1.79210        -0.026765      0.025281      0.011783
     -0.72902     -1.26270    -11.68725         0.001194     -0.003588     -0.000371
      1.45804     -0.00000     -1.79210        -0.005976      0.005833      0.001654
      1.45804      0.00000    -11.68725         0.000982     -0.013850      0.000159
      1.45804      0.00000     -6.73968         0.002393      0.014539      0.000341
     -0.72902      1.26270    -11.68725        -0.002764     -0.002317      0.001655
     -0.72902      1.26270     -6.73968        -0.002402      0.004916      0.001761
     -0.72902      1.26270     -1.79210        -0.045809     -0.012017      0.000316
     -3.80716     -4.05701     -6.99707        -0.002681      0.007262      0.001593
      0.54058      3.47348     -6.99707        -0.005055      0.016239      0.003317
      4.88831     -4.05701     -6.99707         0.002175     -0.013863     -0.001826
     -3.27841     -1.26859     -6.99707        -0.005919     -0.001403      0.001037
      1.06932      6.26191     -6.99707         0.009483      0.037300      0.002401
      5.41706     -1.26859     -6.99707        -0.000398     -0.001647     -0.001060
     -5.95763     -2.20489     -6.99707        -0.006659      0.003103      0.002131
     -1.60990      5.32560     -6.99707         0.012746     -0.003193      0.000745
      2.73783     -2.20489     -6.99707         0.025170      0.000017      0.002270
      1.06932     -6.26191     -6.99707         0.237238     -0.296940     -0.165279
      5.41706      1.26859     -6.99707        -0.001653      0.000966      0.003482
     -3.27841      1.26859     -6.99707        -0.009510      0.009116      0.001603
      0.54057     -3.47348     -6.99707        -0.012227     -0.163749      0.013958
      4.88831      4.05701     -6.99707         0.001754      0.008991      0.005583
     -3.80716      4.05701     -6.99707        -0.001530     -0.009139      0.000413
     -1.60990     -5.32560     -6.99707         0.066118     -0.039883     -0.018501
      2.73783      2.20489     -6.99707         0.003159      0.001862      0.004441
     -5.95763      2.20489     -6.99707        -0.002255     -0.000317      0.002444
      0.00870     -5.03538     -6.42572        -0.404273      0.680777      0.567669
      4.34774      2.51016     -6.41583        -0.003177     -0.005261      0.005706
     -4.34773      2.51016     -6.41583         0.005357      0.000118      0.005519
     -4.34774     -2.51016     -6.41583         0.009566     -0.005545      0.013666
     -0.00000      5.02033     -6.41583        -0.012827     -0.020756      0.017365
      4.34773     -2.51016     -6.41583        -0.013406      0.010779      0.018147
      0.99044     -1.71550     -6.37611        -0.021236     -0.066836      0.003592
      0.99044     -1.71550     -1.42854         0.016446     -0.020469      0.008317
      0.99044     -1.71550    -11.32369        -0.006842      0.010289      0.015768
      0.99044      1.71550    -11.32369         0.020193      0.014052      0.008663
      0.99044      1.71550     -6.37611         0.004140     -0.014435      0.005094
      0.99044      1.71550     -1.42854         0.025276      0.014860      0.013415
     -1.98089     -0.00000     -6.37611         0.015936     -0.015012      0.001530
     -1.98089     -0.00000     -1.42854         0.109983     -0.109800      0.026696
     -1.98089      0.00000    -11.32369        -0.000865      0.003240      0.012486
     -1.68256     -2.91428     -8.79419         0.007071     -0.001071      0.009173
     -1.68256     -2.91428     -3.84661         0.016082     -0.019462     -0.020860
      2.66517      4.61621     -3.84661         0.000675     -0.001544     -0.000374
      3.36512     -0.00000     -3.84661        -0.000294     -0.001502     -0.004807
     -5.33034      0.00000     -3.84661        -0.017060     -0.013070     -0.015137
      3.36512      0.00000     -8.79419        -0.001984      0.011994     -0.000626
     -1.68256      2.91428     -3.84661         0.013631      0.017885     -0.014879
      2.66517     -4.61621     -3.84661        -0.013029      0.002690     -0.003944
     -1.68256      2.91428     -8.79419         0.001583     -0.002208     -0.003418
 -----------------------------------------------------------------------------------
    total drift:                                0.002719      0.003503     -0.009107
```

## Frequencies at the wave vectors that the supercell holds, in THz

(−0.333, 0.333, 0.333): 0.77 0.93 0.93 1.09 1.09 1.37 1.39 1.63 1.63 2.03 2.34 2.34 2.51 2.51 2.57 3.25 3.25 3.30 3.50 4.04 4.04 5.26 5.34 5.34 5.74 5.74 6.08 7.66 7.66 8.50 8.56 8.56 8.89 9.43 9.43 9.69 10.34 10.34 10.64 10.64 10.69 10.96 11.12 12.05 12.05 12.21 12.21 12.39 14.52 14.52 14.67 15.35 15.45 19.93 19.93 20.97 23.99 23.99 25.63 26.37 26.37 28.95 28.95 30.33 30.33 30.76
